# A shear to the peak of the stress for S514: SrCuHg3Au2I12

Its self-consistent runs, the preliminary ones and those for corrections included. Energies and band edges depend on the cutoff and k-points, and different programs and functionals share no zero
| Program | Functional | Cutoff (eV) | Cell | Å³/atom | k-points | Energy (eV) | Pressure (GPa) | Largest force (eV/Å) |
| --- | --- | --- | --- | --- | --- | --- | --- | --- |
| Our DFT code | r2scan+rvv10 | 500 | Sr1Cu1Hg3Au2I12 | 37.205 | 29 | −168298.79451 | −0.001 | 0.0013 |
| Our DFT code | r2scan+rvv10 | 500 | Sr1Cu1Hg3Au2I12 | 37.205 | 74 | −168298.79571 | −0.001 | 0.0022 |
| Our DFT code | r2scan+rvv10 | 500 | Sr1Cu1Hg3Au2I12 | 37.205 | 62 | −168298.79396 | 0.000 | 0.0010 |
| Our DFT code | r2scan+rvv10 | 500 | Sr1Cu1Hg3Au2I12 | 37.577 | 62 | −168298.78691 | −0.147 | 0.0025 |
| Our DFT code | r2scan+rvv10 | 500 | Sr1Cu1Hg3Au2I12 | 37.577 | 62 | −168298.78880 | −0.110 | 0.0011 |
| Our DFT code | r2scan+rvv10 | 500 | Sr1Cu1Hg3Au2I12 | 37.577 | 62 | −168298.79036 | −0.107 | 0.0025 |
| Our DFT code | r2scan+rvv10 | 500 | Sr1Cu1Hg3Au2I12 | 37.205 | 62 | −168298.79370 | 0.002 | 0.0022 |
| Our DFT code | r2scan+rvv10 | 500 | Sr1Cu1Hg3Au2I12 | 37.205 | 62 | −168298.79285 | 0.004 | 0.0013 |
| Our DFT code | r2scan+rvv10 | 500 | Sr1Cu1Hg3Au2I12 | 37.210 | 62 | −168298.79425 | 0.000 | 0.0018 |
| Our DFT code | r2scan+rvv10 | 500 | Sr1Cu1Hg3Au2I12 | 37.224 | 62 | −168298.77856 | 0.017 | 0.0020 |
| Our DFT code | r2scan+rvv10 | 500 | Sr1Cu1Hg3Au2I12 | 37.277 | 62 | −168298.77908 | −0.003 | 0.0012 |
| Our DFT code | r2scan+rvv10 | 500 | Sr1Cu1Hg3Au2I12 | 37.364 | 62 | −168298.74541 | 0.010 | 0.0023 |
| Our DFT code | r2scan+rvv10 | 500 | Sr1Cu1Hg3Au2I12 | 37.372 | 62 | −168298.74834 | −0.001 | 0.0017 |
| Our DFT code | r2scan+rvv10 | 500 | Sr1Cu1Hg3Au2I12 | 37.362 | 62 | −168298.74840 | −0.000 | 0.0020 |
| Our DFT code | r2scan+rvv10 | 500 | Sr1Cu1Hg3Au2I12 | 37.446 | 62 | −168298.71664 | −0.003 | 0.0020 |
| Our DFT code | r2scan+rvv10 | 500 | Sr1Cu1Hg3Au2I12 | 37.436 | 62 | −168298.71756 | −0.003 | 0.0024 |
| Our DFT code | r2scan+rvv10 | 500 | Sr1Cu1Hg3Au2I12 | 37.430 | 62 | −168298.71753 | −0.001 | 0.0016 |
| Our DFT code | r2scan+rvv10 | 500 | Sr1Cu1Hg3Au2I12 | 37.497 | 62 | −168298.68182 | 0.004 | 0.0016 |
| Our DFT code | r2scan+rvv10 | 500 | Sr1Cu1Hg3Au2I12 | 37.520 | 62 | −168298.68238 | 0.001 | 0.0017 |
| Our DFT code | r2scan+rvv10 | 500 | Sr1Cu1Hg3Au2I12 | 37.611 | 62 | −168298.64622 | 0.025 | 0.0013 |
| Our DFT code | r2scan+rvv10 | 500 | Sr1Cu1Hg3Au2I12 | 37.724 | 62 | −168298.64924 | 0.012 | 0.0006 |
| Our DFT code | r2scan+rvv10 | 500 | Sr1Cu1Hg3Au2I12 | 37.875 | 62 | −168298.65142 | −0.007 | 0.0016 |
| Our DFT code | r2scan+rvv10 | 500 | Sr1Cu1Hg3Au2I12 | 37.834 | 62 | −168298.65174 | −0.004 | 0.0013 |
| Our DFT code | r2scan+rvv10 | 500 | Sr1Cu1Hg3Au2I12 | 37.819 | 62 | −168298.65179 | −0.001 | 0.0024 |
